# The study of a defect in HSE06 for F1-1: Na5Zn3CuSi3Se3Cl18

Its self-consistent runs, the preliminary ones and those for corrections included. Energies and band edges depend on the cutoff and k-points, and different programs and functionals share no zero. A gap that is reported also takes in k-points off these meshes
| Program | Functional | Cutoff (eV) | Cell | Å³/atom | k-points | Energy (eV) | Band edges on its mesh (eV) | Pressure (GPa) | Largest force (eV/Å) |
| --- | --- | --- | --- | --- | --- | --- | --- | --- | --- |
| Our DFT code | r2scan+rvv10 | 500 | Na5Cu1Zn3Si3Se3Cl18 | 25.262 | 10 | −61929.11468 | 3.2318 6.2224 | 0.059 | 0.0391 |
| Our DFT code | r2scan+rvv10 | 500 | Na5Cu1Zn3Si3Se3Cl18 | 25.351 | 10 | −61929.11719 | 3.2088 6.1906 | −0.000 | 0.0041 |
| Our DFT code | r2scan+rvv10 | 500 | Na5Cu1Zn3Si3Se3Cl18 | 25.351 | 30 | −61929.11730 | 3.2088 6.1906 | −0.000 | 0.0041 |
| Our DFT code | r2scan (the frozen core as stored) | 500 | Na5Cu1Zn3Si3Se3Cl18 | 25.351 | 10 | −61952.94587 | 3.2239 6.2505 | 0.576 | 0.0611 |
| Our DFT code | r2scan (the frozen core as stored) | 500 | Na5Cu1Zn3Si3Se3Cl18 | 25.351 | 30 | −61952.94597 | 3.2239 6.2504 | 0.576 | 0.0611 |
| Our DFT code | r2scan (the frozen core as stored) | 500 | Na5Cu1Zn3Si3Se3Cl18 | 25.351 | 30 | −61952.94597 | 3.2239 6.2504 |  |  |
| Our DFT code | hse06 (the frozen core as stored) | 500 | Na5Cu1Zn3Si3Se3Cl18 | 25.351 | 4 | −61819.35087 | 2.3263 6.4531 |  |  |
| Our DFT code | r2scan (the frozen core as stored) | 500 | Na5Cu1Zn3Si3Se3Cl18 | 25.351 | 16 | −61952.94599 | 3.2221 6.2504 | 0.576 | 0.0611 |
| VASP | r2scan | 330 | Na5Cu1Zn3Si3Se3Cl18 | 25.351 | 16 | −279.72213 |  | 0.456 | 0.0925 |
| VASP | r2scan+rvv10 | 330 | Na5Cu1Zn3Si3Se3Cl18 | 25.351 | 16 | −272.18689 |  | −0.126 | 0.0659 |
| Our DFT code | r2scan | 500 | Na5Cu1Zn3Si3Se3Cl18 | 25.351 | 10 | −61952.96881 | 3.2285 6.2604 | 0.616 | 0.0455 |
| Our DFT code | r2scan | 500 | Na5Cu1Zn3Si3Se3Cl18 | 25.351 | 30 | −61952.96891 | 3.2285 6.2604 | 0.616 | 0.0454 |
| Our DFT code | r2scan | 500 | Na5Cu1Zn3Si3Se3Cl18 | 25.351 | 10 | −61952.96881 | 3.2285 6.2604 |  |  |

Its other runs
| Program | Run | Functional | Cutoff or basis | Atoms | k-mesh | Charge | Energy (eV) | Levels round the gap (eV) |
| --- | --- | --- | --- | --- | --- | --- | --- | --- |
| VASP | supercell | pbesol | 300 eV | 66 | one point |  | −240.49133 | 1.307 1.312 4.285 4.457 |
| VASP | supercell | pbesol | 300 eV | 66 | one point | +1 | −240.36193 | 1.202 1.300 3.943 4.155 |
| VASP | supercell | pbesol | 300 eV | 66 | one point | -1 | −234.16612 | 1.304 2.161 4.311 4.440 |
| VASP | supercell | pbesol | 300 eV | 66 | one point | -1 | −234.63964 | 1.421 1.786 3.873 4.407 |
| VASP | supercell | pbesol | 300 eV | 66 | one point | -1 | −234.37858 | 1.213 2.041 4.022 4.360 |
| VASP | supercell | pbesol | 300 eV | 66 | one point | -1 | −234.11429 | 1.247 2.244 4.355 4.474 |
| VASP | supercell | pbesol | 300 eV | 66 | one point | -1 | −234.36756 | 1.228 2.073 4.040 4.365 |
| VASP | supercell | pbesol | 300 eV | 66 | one point | -3 | −228.36131 | 1.819 2.055 4.269 4.446 |
| VASP | supercell | pbesol | 300 eV | 66 | one point | -3 | −228.85117 | 1.944 2.380 4.315 4.434 |
| VASP | supercell | pbesol | 300 eV | 66 | one point | -3 | −228.17562 | 1.601 2.273 4.038 4.314 |
| VASP | supercell | pbesol | 300 eV | 66 | one point | -3 | −228.36408 | 1.562 1.895 4.374 4.421 |
| VASP | supercell | pbesol | 300 eV | 66 | one point | -3 | −228.07989 | 1.660 2.250 4.099 4.318 |
| VASP | supercell | pbesol | 300 eV | 66 | one point | +1 | −239.51441 | 0.908 0.953 3.661 4.058 |
| VASP | supercell | pbesol | 300 eV | 66 | one point | -2 | −231.08877 | 1.661 3.213 4.367 4.504; 1.579 1.757 3.573 4.379 |
| VASP | supercell | pbesol | 300 eV | 66 | one point | -2 | −231.09244 | 1.670 3.208 4.377 4.513; 1.593 1.764 3.579 4.390 |
| VASP | supercell | pbesol | 300 eV | 66 | one point |  | −236.82297 | 1.275 3.047 4.306 4.462; 1.253 1.278 3.459 4.327 |
| VASP | supercell | pbesol | 300 eV | 66 | one point |  | −236.65687 | 1.042 2.101 3.827 4.405; 1.022 1.070 2.605 3.989 |
| VASP | supercell | pbesol | 300 eV | 66 | one point |  | −236.82568 | 1.265 3.057 4.294 4.443; 1.244 1.267 3.467 4.316 |
| VASP | supercell | r2scan+rvv10 | 330 eV | 66 | one point |  | −544.39626 | 1.207 1.211 4.538 4.690 |
| VASP | supercell | r2scan+rvv10 | 330 eV | 66 | one point | +1 | −544.96229 | 1.116 1.207 4.067 4.371 |
| VASP | supercell | r2scan+rvv10 | 330 eV | 66 | one point | -1 | −539.31740 | 1.328 1.670 4.009 4.667 |
| VASP | supercell | r2scan+rvv10 | 330 eV | 66 | one point | -2 | −535.77493 | 1.571 3.075 4.630 4.778; 1.480 1.682 3.842 4.645 |
| VASP | supercell | r2scan+rvv10 | 330 eV | 66 | one point |  | −541.42890 | 1.190 2.846 4.547 4.701; 1.151 1.192 3.662 4.570 |
